# A comparison of methods: KSe5Br3N4O3 (part 2 of 2)

The nominal charges in KSe5Br3N4O3 are K +1, Se +4, Br -1, N -3 and O -2.

VASP's OUTCAR for polymorph S5, relaxed in r2SCAN+rVV10
  FREE ENERGIE OF THE ION-ELECTRON SYSTEM (eV)
  ---------------------------------------------------
  free  energy   TOTEN  =      -357.20160978 eV
  energy  without entropy=     -357.20160978  energy(sigma->0) =     -357.20160978
  in kB      -1.53470    -0.90744    -1.02191     0.14015    -0.13896     0.18203
  external pressure =       -1.15 kB  Pullay stress =        0.00 kB
 VOLUME and BASIS-vectors are now :
 -----------------------------------------------------------------------------
  energy-cutoff  :      600.00
  volume of cell :      801.85
      direct lattice vectors                 reciprocal lattice vectors
     7.140673917 -0.003088886  0.024224477     0.140099521 -0.042730326 -0.022166999
     3.222151696 10.568232597 -0.007313378     0.000135918  0.094562380 -0.028006999
     2.640425929  3.143861698 10.627697915    -0.000319245  0.000162471  0.094125009
  length of vectors
     7.140715675 11.048522764 11.393141728     0.148138896  0.098622787  0.094125690

VASP's OUTCAR for polymorph S6, relaxed in r2SCAN+D3(BJ)
  FREE ENERGIE OF THE ION-ELECTRON SYSTEM (eV)
  ---------------------------------------------------
  free  energy   TOTEN  =      -731.81464847 eV
  energy  without entropy=     -731.81464847  energy(sigma->0) =     -731.81464847
 Edisp (eV)   -4.96484
  in kB      -1.07034    -1.21866    -1.10066     0.01886    -0.02401     0.03077
  external pressure =       -1.13 kB  Pullay stress =        0.00 kB
 VOLUME and BASIS-vectors are now :
 -----------------------------------------------------------------------------
  energy-cutoff  :      600.00
  volume of cell :     1609.47
      direct lattice vectors                 reciprocal lattice vectors
     7.798150328 -0.002342239  0.001203818     0.128225590 -0.038665074 -0.010790238
     3.118585464 10.343231557 -0.003647228     0.000031897  0.096665425 -0.018547140
     2.832937813  3.827113618 19.951320120    -0.000007731  0.000020004  0.050119257
  length of vectors
     7.798150773 10.803148969 20.511643275     0.134362268  0.098428664  0.050119262

VASP's OUTCAR for polymorph S6, relaxed in r2SCAN+D4
  FREE ENERGIE OF THE ION-ELECTRON SYSTEM (eV)
  ---------------------------------------------------
  free  energy   TOTEN  =      -731.10679017 eV
  energy  without entropy=     -731.10679017  energy(sigma->0) =     -731.10679017
  Edisp (eV):   -4.20980
  in kB      -0.88700    -0.85806    -0.84147    -0.01696    -0.01029     0.00026
  external pressure =       -0.86 kB  Pullay stress =        0.00 kB
 VOLUME and BASIS-vectors are now :
 -----------------------------------------------------------------------------
  energy-cutoff  :      600.00
  volume of cell :     1626.36
      direct lattice vectors                 reciprocal lattice vectors
     7.842604340 -0.001974970  0.007939953     0.127509927 -0.038660221 -0.010863671
     3.136868869 10.347207819 -0.003996673     0.000042999  0.096624272 -0.018437801
     2.866461147  3.822811014 20.040328688    -0.000050511  0.000034587  0.049900008
  length of vectors
     7.842608608 10.812246387 20.602069253     0.133684006  0.098367700  0.049900046

VASP's OUTCAR for polymorph S6, relaxed in r2SCAN+rVV10
  FREE ENERGIE OF THE ION-ELECTRON SYSTEM (eV)
  ---------------------------------------------------
  free  energy   TOTEN  =      -714.37254876 eV
  energy  without entropy=     -714.37254876  energy(sigma->0) =     -714.37254876
  in kB      -1.00020    -0.92869    -0.91137     0.03459    -0.00501    -0.03061
  external pressure =       -0.95 kB  Pullay stress =        0.00 kB
 VOLUME and BASIS-vectors are now :
 -----------------------------------------------------------------------------
  energy-cutoff  :      600.00
  volume of cell :     1581.67
      direct lattice vectors                 reciprocal lattice vectors
     7.753812069  0.001555244 -0.001909294     0.128973935 -0.038837125 -0.010866366
     3.101881716 10.301348556 -0.001184115    -0.000024084  0.097079768 -0.018729703
     2.819029852  3.821165145 19.802232385     0.000012434  0.000002060  0.050497189
  length of vectors
     7.753812460 10.758227255 20.363610677     0.135132069  0.098870034  0.050497191

VASP's OUTCAR for SeO2, relaxed in r2SCAN+D3(BJ)
  FREE ENERGIE OF THE ION-ELECTRON SYSTEM (eV)
  ---------------------------------------------------
  free  energy   TOTEN  =      -229.69654591 eV
  energy  without entropy=     -229.69654591  energy(sigma->0) =     -229.69654591
 Edisp (eV)   -1.85294
  in kB      -1.86952    -1.86952    -2.11483     0.00000     0.00000     0.00000
  external pressure =       -1.95 kB  Pullay stress =        0.00 kB
 VOLUME and BASIS-vectors are now :
 -----------------------------------------------------------------------------
  energy-cutoff  :      600.00
  volume of cell :      351.23
      direct lattice vectors                 reciprocal lattice vectors
     0.000000000  0.000000000  5.070404849     0.000000000  0.000000000  0.197222910
     8.322858532  0.000000000  0.000000000     0.120151027  0.000000000  0.000000000
     0.000000000  8.322858532  0.000000000     0.000000000  0.120151027  0.000000000
  length of vectors
     5.070404849  8.322858532  8.322858532     0.197222910  0.120151027  0.120151027

VASP's OUTCAR for SeO2, relaxed in r2SCAN+D4
  FREE ENERGIE OF THE ION-ELECTRON SYSTEM (eV)
  ---------------------------------------------------
  free  energy   TOTEN  =      -229.76664674 eV
  energy  without entropy=     -229.76664674  energy(sigma->0) =     -229.76664674
  Edisp (eV):   -1.92421
  in kB      -1.85683    -1.85683    -2.10954     0.00000     0.00000    -0.00000
  external pressure =       -1.94 kB  Pullay stress =        0.00 kB
 VOLUME and BASIS-vectors are now :
 -----------------------------------------------------------------------------
  energy-cutoff  :      600.00
  volume of cell :      350.97
      direct lattice vectors                 reciprocal lattice vectors
     0.000000000  0.000000000  5.069185517     0.000000000  0.000000000  0.197270350
     8.320852872  0.000000000  0.000000000     0.120179988  0.000000000  0.000000000
     0.000000000  8.320852872  0.000000000     0.000000000  0.120179988  0.000000000
  length of vectors
     5.069185517  8.320852872  8.320852872     0.197270350  0.120179988  0.120179988

VASP's OUTCAR for SeO2, relaxed in r2SCAN+rVV10
  FREE ENERGIE OF THE ION-ELECTRON SYSTEM (eV)
  ---------------------------------------------------
  free  energy   TOTEN  =      -223.63907758 eV
  energy  without entropy=     -223.63907758  energy(sigma->0) =     -223.63907758
  in kB      -0.58174    -0.58174    -0.10837     0.00000     0.00000     0.00000
  external pressure =       -0.42 kB  Pullay stress =        0.00 kB
 VOLUME and BASIS-vectors are now :
 -----------------------------------------------------------------------------
  energy-cutoff  :      600.00
  volume of cell :      347.73
      direct lattice vectors                 reciprocal lattice vectors
     0.000000000  0.000000000  5.060130770     0.000000000  0.000000000  0.197623351
     8.289731167  0.000000000  0.000000000     0.120631174  0.000000000  0.000000000
     0.000000000  8.289731167  0.000000000     0.000000000  0.120631174  0.000000000
  length of vectors
     5.060130770  8.289731167  8.289731167     0.197623351  0.120631174  0.120631174

VASP's OUTCAR for Se, relaxed in r2SCAN+D3(BJ)
  FREE ENERGIE OF THE ION-ELECTRON SYSTEM (eV)
  ---------------------------------------------------
  free  energy   TOTEN  =       -43.38246428 eV
  energy  without entropy=      -43.38246428  energy(sigma->0) =      -43.38246428
 Edisp (eV)   -0.45538
  in kB      -0.08784    -0.08784    -0.46905    -0.00000    -0.00000     0.00000
  external pressure =       -0.21 kB  Pullay stress =        0.00 kB
 VOLUME and BASIS-vectors are now :
 -----------------------------------------------------------------------------
  energy-cutoff  :      600.00
  volume of cell :       81.12
      direct lattice vectors                 reciprocal lattice vectors
     4.319797518 -0.000000000  0.000000000     0.231492332  0.133652160 -0.000000000
    -2.159898759  3.741054390  0.000000000     0.000000000  0.267304320 -0.000000000
     0.000000000  0.000000000  5.019332246    -0.000000000 -0.000000000  0.199229689
  length of vectors
     4.319797518  4.319797518  5.019332246     0.267304320  0.267304320  0.199229689

VASP's OUTCAR for Se, relaxed in r2SCAN+D4
  FREE ENERGIE OF THE ION-ELECTRON SYSTEM (eV)
  ---------------------------------------------------
  free  energy   TOTEN  =       -43.31665921 eV
  energy  without entropy=      -43.31665921  energy(sigma->0) =      -43.31665921
  Edisp (eV):   -0.38346
  in kB      -0.08166    -0.08166    -0.24151     0.00000     0.00000    -0.00000
  external pressure =       -0.13 kB  Pullay stress =        0.00 kB
 VOLUME and BASIS-vectors are now :
 -----------------------------------------------------------------------------
  energy-cutoff  :      600.00
  volume of cell :       82.32
      direct lattice vectors                 reciprocal lattice vectors
     4.355293517  0.000000000  0.000000000     0.229605650  0.132562884  0.000000000
    -2.177646759  3.771794827  0.000000000     0.000000000  0.265125768  0.000000000
     0.000000000  0.000000000  5.011184403     0.000000000  0.000000000  0.199553622
  length of vectors
     4.355293517  4.355293517  5.011184403     0.265125768  0.265125768  0.199553622

VASP's OUTCAR for Se, relaxed in r2SCAN+rVV10
  FREE ENERGIE OF THE ION-ELECTRON SYSTEM (eV)
  ---------------------------------------------------
  free  energy   TOTEN  =       -42.49708905 eV
  energy  without entropy=      -42.49708905  energy(sigma->0) =      -42.49708905
  in kB       0.38691     0.38691     0.38484     0.00000    -0.00000     0.00000
  external pressure =        0.39 kB  Pullay stress =        0.00 kB
 VOLUME and BASIS-vectors are now :
 -----------------------------------------------------------------------------
  energy-cutoff  :      600.00
  volume of cell :       80.79
      direct lattice vectors                 reciprocal lattice vectors
     4.304423658 -0.000000000  0.000000000     0.232319139  0.134129518 -0.000000000
    -2.152211829  3.727740236  0.000000000     0.000000000  0.268259035 -0.000000000
     0.000000000  0.000000000  5.035216544    -0.000000000 -0.000000000  0.198601190
  length of vectors
     4.304423658  4.304423658  5.035216544     0.268259035  0.268259035  0.198601190

VASP's OUTCAR for K2SeBr6, relaxed in r2SCAN+D3(BJ)
  FREE ENERGIE OF THE ION-ELECTRON SYSTEM (eV)
  ---------------------------------------------------
  free  energy   TOTEN  =      -241.93376513 eV
  energy  without entropy=     -241.93376513  energy(sigma->0) =     -241.93376513
 Edisp (eV)   -2.03775
  in kB      -0.26681    -0.21187    -0.21466     0.00000     0.00000     0.01214
  external pressure =       -0.23 kB  Pullay stress =        0.00 kB
 VOLUME and BASIS-vectors are now :
 -----------------------------------------------------------------------------
  energy-cutoff  :      600.00
  volume of cell :      558.04
      direct lattice vectors                 reciprocal lattice vectors
     7.267170384  0.000000000  0.001809331     0.137605438  0.000000000 -0.001196177
    -0.000000000  7.335393149  0.000000000     0.000000000  0.136325345  0.000000000
     0.090999163  0.000000000 10.468332414    -0.000023784 -0.000000000  0.095526405
  length of vectors
     7.267170609  7.335393149 10.468727925     0.137610637  0.136325345  0.095526408

VASP's OUTCAR for K2SeBr6, relaxed in r2SCAN+D4
  FREE ENERGIE OF THE ION-ELECTRON SYSTEM (eV)
  ---------------------------------------------------
  free  energy   TOTEN  =      -241.26721221 eV
  energy  without entropy=     -241.26721221  energy(sigma->0) =     -241.26721221
  Edisp (eV):   -1.34828
  in kB      -0.15774    -0.11230    -0.14556     0.00000     0.00000     0.00012
  external pressure =       -0.14 kB  Pullay stress =        0.00 kB
 VOLUME and BASIS-vectors are now :
 -----------------------------------------------------------------------------
  energy-cutoff  :      600.00
  volume of cell :      565.45
      direct lattice vectors                 reciprocal lattice vectors
     7.304558896 -0.000000000 -0.001462973     0.136900579  0.000000000 -0.001131819
    -0.000000000  7.377945918  0.000000000     0.000000000  0.135539080  0.000000000
     0.086743713 -0.000000000 10.492194220     0.000019089  0.000000000  0.095308791
  length of vectors
     7.304559043  7.377945918 10.492552788     0.136905258  0.135539080  0.095308793

VASP's OUTCAR for K2SeBr6, relaxed in r2SCAN+rVV10
  FREE ENERGIE OF THE ION-ELECTRON SYSTEM (eV)
  ---------------------------------------------------
  free  energy   TOTEN  =      -236.12261715 eV
  energy  without entropy=     -236.12261715  energy(sigma->0) =     -236.12261715
  in kB      -0.14626    -0.12454     0.00875     0.00000     0.00000     0.03264
  external pressure =       -0.09 kB  Pullay stress =        0.00 kB
 VOLUME and BASIS-vectors are now :
 -----------------------------------------------------------------------------
  energy-cutoff  :      600.00
  volume of cell :      555.24
      direct lattice vectors                 reciprocal lattice vectors
     7.261194422 -0.000000000  0.002705935     0.137718804  0.000000000 -0.001112445
    -0.000000000  7.316040202  0.000000000     0.000000000  0.136685963  0.000000000
     0.084427310 -0.000000000 10.451958508    -0.000035654 -0.000000000  0.095676137
  length of vectors
     7.261194926  7.316040202 10.452299489     0.137723297  0.136685963  0.095676143

VASP's OUTCAR for N, relaxed in r2SCAN+D3(BJ)
  FREE ENERGIE OF THE ION-ELECTRON SYSTEM (eV)
  ---------------------------------------------------
  free  energy   TOTEN  =       -73.94662910 eV
  energy  without entropy=      -73.94662910  energy(sigma->0) =      -73.94662910
 Edisp (eV)   -0.24871
  in kB      -2.21290    -2.21290    -2.21290     0.00000    -0.00000     0.00000
  external pressure =       -2.21 kB  Pullay stress =        0.00 kB
 VOLUME and BASIS-vectors are now :
 -----------------------------------------------------------------------------
  energy-cutoff  :      600.00
  volume of cell :      171.63
      direct lattice vectors                 reciprocal lattice vectors
     5.557293913  0.000000000  0.000000000     0.179943695  0.000000000  0.000000000
     0.000000000  5.557293913  0.000000000     0.000000000  0.179943695  0.000000000
     0.000000000  0.000000000  5.557293913     0.000000000  0.000000000  0.179943695
  length of vectors
     5.557293913  5.557293913  5.557293913     0.179943695  0.179943695  0.179943695

VASP's OUTCAR for N, relaxed in r2SCAN+D4
  FREE ENERGIE OF THE ION-ELECTRON SYSTEM (eV)
  ---------------------------------------------------
  free  energy   TOTEN  =       -73.90121104 eV
  energy  without entropy=      -73.90121104  energy(sigma->0) =      -73.90121104
  Edisp (eV):   -0.19951
  in kB      -2.04161    -2.04161    -2.04161    -0.00000     0.00000     0.00000
  external pressure =       -2.04 kB  Pullay stress =        0.00 kB
 VOLUME and BASIS-vectors are now :
 -----------------------------------------------------------------------------
  energy-cutoff  :      600.00
  volume of cell :      174.50
      direct lattice vectors                 reciprocal lattice vectors
     5.588064846  0.000000000  0.000000000     0.178952827  0.000000000  0.000000000
     0.000000000  5.588064846  0.000000000     0.000000000  0.178952827  0.000000000
     0.000000000  0.000000000  5.588064846     0.000000000  0.000000000  0.178952827
  length of vectors
     5.588064846  5.588064846  5.588064846     0.178952827  0.178952827  0.178952827

VASP's OUTCAR for N, relaxed in r2SCAN+rVV10
  FREE ENERGIE OF THE ION-ELECTRON SYSTEM (eV)
  ---------------------------------------------------
  free  energy   TOTEN  =       -72.20094429 eV
  energy  without entropy=      -72.20094429  energy(sigma->0) =      -72.20094429
  in kB      -2.48500    -2.48500    -2.48500     0.00000     0.00000     0.00000
  external pressure =       -2.49 kB  Pullay stress =        0.00 kB
 VOLUME and BASIS-vectors are now :
 -----------------------------------------------------------------------------
  energy-cutoff  :      600.00
  volume of cell :      164.36
      direct lattice vectors                 reciprocal lattice vectors
     5.477662364  0.000000000  0.000000000     0.182559627  0.000000000  0.000000000
     0.000000000  5.477662364  0.000000000     0.000000000  0.182559627  0.000000000
     0.000000000  0.000000000  5.477662364     0.000000000  0.000000000  0.182559627
  length of vectors
     5.477662364  5.477662364  5.477662364     0.182559627  0.182559627  0.182559627

VASP's OUTCAR for N2 gas, relaxed in r2SCAN+D3(BJ)
  FREE ENERGIE OF THE ION-ELECTRON SYSTEM (eV)
  ---------------------------------------------------
  free  energy   TOTEN  =       -18.40192709 eV
  energy  without entropy=      -18.40192709  energy(sigma->0) =      -18.40192709
 Edisp (eV)   -0.00288
  in kB      -0.05950    -0.05936    -0.06456    -0.00127    -0.00200    -0.00215
  external pressure =       -0.06 kB  Pullay stress =        0.00 kB
 VOLUME and BASIS-vectors are now :
 -----------------------------------------------------------------------------
  energy-cutoff  :      600.00
  volume of cell :     1698.20
      direct lattice vectors                 reciprocal lattice vectors
    11.613060000 -0.000000000 -0.000000000     0.086109949 -0.000000000 -0.000000000
     0.000000000 11.961520000  0.000000000     0.000000000  0.083601415 -0.000000000
     0.000000000  0.000000000 12.225180000     0.000000000 -0.000000000  0.081798387
  length of vectors
    11.613060000 11.961520000 12.225180000     0.086109949  0.083601415  0.081798387

VASP's OUTCAR for N2 gas, relaxed in r2SCAN+D4
  FREE ENERGIE OF THE ION-ELECTRON SYSTEM (eV)
  ---------------------------------------------------
  free  energy   TOTEN  =       -18.40133878 eV
  energy  without entropy=      -18.40133878  energy(sigma->0) =      -18.40133878
  Edisp (eV):   -0.00229
  in kB      -0.05949    -0.05935    -0.06455    -0.00126    -0.00199    -0.00214
  external pressure =       -0.06 kB  Pullay stress =        0.00 kB
 VOLUME and BASIS-vectors are now :
 -----------------------------------------------------------------------------
  energy-cutoff  :      600.00
  volume of cell :     1698.20
      direct lattice vectors                 reciprocal lattice vectors
    11.613060000 -0.000000000 -0.000000000     0.086109949 -0.000000000 -0.000000000
     0.000000000 11.961520000  0.000000000     0.000000000  0.083601415 -0.000000000
     0.000000000  0.000000000 12.225180000     0.000000000 -0.000000000  0.081798387
  length of vectors
    11.613060000 11.961520000 12.225180000     0.086109949  0.083601415  0.081798387

VASP's OUTCAR for N2 gas, relaxed in r2SCAN+rVV10
  FREE ENERGIE OF THE ION-ELECTRON SYSTEM (eV)
  ---------------------------------------------------
  free  energy   TOTEN  =       -17.95789464 eV
  energy  without entropy=      -17.95789464  energy(sigma->0) =      -17.95789464
  in kB      -0.06270    -0.06341    -0.06802    -0.00662    -0.00754    -0.00724
  external pressure =       -0.06 kB  Pullay stress =        0.00 kB
 VOLUME and BASIS-vectors are now :
 -----------------------------------------------------------------------------
  energy-cutoff  :      600.00
  volume of cell :     1698.20
      direct lattice vectors                 reciprocal lattice vectors
    11.613060000 -0.000000000 -0.000000000     0.086109949 -0.000000000 -0.000000000
     0.000000000 11.961520000  0.000000000     0.000000000  0.083601415 -0.000000000
     0.000000000  0.000000000 12.225180000     0.000000000 -0.000000000  0.081798387
  length of vectors
    11.613060000 11.961520000 12.225180000     0.086109949  0.083601415  0.081798387

VASP's OUTCAR for KBr, relaxed in r2SCAN+D3(BJ)
  FREE ENERGIE OF THE ION-ELECTRON SYSTEM (eV)
  ---------------------------------------------------
  free  energy   TOTEN  =       -25.90588964 eV
  energy  without entropy=      -25.90588964  energy(sigma->0) =      -25.90588964
 Edisp (eV)   -0.20372
  in kB      -0.07660    -0.07660    -0.07660    -0.00000    -0.00000    -0.00000
  external pressure =       -0.08 kB  Pullay stress =        0.00 kB
 VOLUME and BASIS-vectors are now :
 -----------------------------------------------------------------------------
  energy-cutoff  :      600.00
  volume of cell :       69.97
      direct lattice vectors                 reciprocal lattice vectors
     0.000000000  3.270577912  3.270577912    -0.152878180  0.152878180  0.152878180
     3.270577912  0.000000000  3.270577912     0.152878180 -0.152878180  0.152878180
     3.270577912  3.270577912  0.000000000     0.152878180  0.152878180 -0.152878180
  length of vectors
     4.625295639  4.625295639  4.625295639     0.264792776  0.264792776  0.264792776

VASP's OUTCAR for KBr, relaxed in r2SCAN+D4
  FREE ENERGIE OF THE ION-ELECTRON SYSTEM (eV)
  ---------------------------------------------------
  free  energy   TOTEN  =       -25.79847430 eV
  energy  without entropy=      -25.79847430  energy(sigma->0) =      -25.79847430
  Edisp (eV):   -0.09396
  in kB      -0.08411    -0.08411    -0.08411     0.00000    -0.00000     0.00000
  external pressure =       -0.08 kB  Pullay stress =        0.00 kB
 VOLUME and BASIS-vectors are now :
 -----------------------------------------------------------------------------
  energy-cutoff  :      600.00
  volume of cell :       71.04
      direct lattice vectors                 reciprocal lattice vectors
     0.000000000  3.287239261  3.287239261    -0.152103318  0.152103318  0.152103318
     3.287239261  0.000000000  3.287239261     0.152103318 -0.152103318  0.152103318
     3.287239261  3.287239261  0.000000000     0.152103318  0.152103318 -0.152103318
  length of vectors
     4.648858346  4.648858346  4.648858346     0.263450675  0.263450675  0.263450675

VASP's OUTCAR for KBr, relaxed in r2SCAN+rVV10
  FREE ENERGIE OF THE ION-ELECTRON SYSTEM (eV)
  ---------------------------------------------------
  free  energy   TOTEN  =       -25.19265586 eV
  energy  without entropy=      -25.19265586  energy(sigma->0) =      -25.19265586
  in kB      -0.11055    -0.11055    -0.11055     0.00000    -0.00000     0.00000
  external pressure =       -0.11 kB  Pullay stress =        0.00 kB
 VOLUME and BASIS-vectors are now :
 -----------------------------------------------------------------------------
  energy-cutoff  :      600.00
  volume of cell :       69.91
      direct lattice vectors                 reciprocal lattice vectors
    -0.000000000  3.269604120  3.269604120    -0.152923712  0.152923712  0.152923712
     3.269604120  0.000000000  3.269604120     0.152923712 -0.152923712  0.152923712
     3.269604120  3.269604120  0.000000000     0.152923712  0.152923712 -0.152923712
  length of vectors
     4.623918491  4.623918491  4.623918491     0.264871639  0.264871639  0.264871639

VASP's OUTCAR for Se2Br2 gas, relaxed in r2SCAN+D3(BJ)
  FREE ENERGIE OF THE ION-ELECTRON SYSTEM (eV)
  ---------------------------------------------------
  free  energy   TOTEN  =       -55.19799650 eV
  energy  without entropy=      -55.19799650  energy(sigma->0) =      -55.19799650
 Edisp (eV)   -0.05019
  in kB      -0.01246    -0.01365    -0.01300    -0.00160    -0.00144    -0.00036
  external pressure =       -0.01 kB  Pullay stress =        0.00 kB
 VOLUME and BASIS-vectors are now :
 -----------------------------------------------------------------------------
  energy-cutoff  :      600.00
  volume of cell :     2833.65
      direct lattice vectors                 reciprocal lattice vectors
    12.835040000  0.000000000 -0.000000000     0.077911717 -0.000000000 -0.000000000
     0.000000000 14.410690000  0.000000000     0.000000000  0.069392930  0.000000000
     0.000000000 -0.000000000 15.320170000     0.000000000 -0.000000000  0.065273427
  length of vectors
    12.835040000 14.410690000 15.320170000     0.077911717  0.069392930  0.065273427

VASP's OUTCAR for Se2Br2 gas, relaxed in r2SCAN+D4
  FREE ENERGIE OF THE ION-ELECTRON SYSTEM (eV)
  ---------------------------------------------------
  free  energy   TOTEN  =       -55.19116844 eV
  energy  without entropy=      -55.19116844  energy(sigma->0) =      -55.19116844
  Edisp (eV):   -0.04336
  in kB      -0.01229    -0.01351    -0.01350    -0.00174    -0.00165    -0.00019
  external pressure =       -0.01 kB  Pullay stress =        0.00 kB
 VOLUME and BASIS-vectors are now :
 -----------------------------------------------------------------------------
  energy-cutoff  :      600.00
  volume of cell :     2833.65
      direct lattice vectors                 reciprocal lattice vectors
    12.835040000  0.000000000 -0.000000000     0.077911717 -0.000000000 -0.000000000
     0.000000000 14.410690000  0.000000000     0.000000000  0.069392930  0.000000000
     0.000000000 -0.000000000 15.320170000     0.000000000 -0.000000000  0.065273427
  length of vectors
    12.835040000 14.410690000 15.320170000     0.077911717  0.069392930  0.065273427

VASP's OUTCAR for Se2Br2 gas, relaxed in r2SCAN+rVV10
  FREE ENERGIE OF THE ION-ELECTRON SYSTEM (eV)
  ---------------------------------------------------
  free  energy   TOTEN  =       -53.97031256 eV
  energy  without entropy=      -53.97031256  energy(sigma->0) =      -53.97031256
  in kB      -0.00441     0.00285     0.01221    -0.00876     0.00031    -0.00094
  external pressure =        0.00 kB  Pullay stress =        0.00 kB
 VOLUME and BASIS-vectors are now :
 -----------------------------------------------------------------------------
  energy-cutoff  :      600.00
  volume of cell :     2833.65
      direct lattice vectors                 reciprocal lattice vectors
    12.835040000  0.000000000 -0.000000000     0.077911717 -0.000000000 -0.000000000
     0.000000000 14.410690000 -0.000000000    -0.000000000  0.069392930 -0.000000000
     0.000000000  0.000000000 15.320170000     0.000000000  0.000000000  0.065273427
  length of vectors
    12.835040000 14.410690000 15.320170000     0.077911717  0.069392930  0.065273427

VASP's OUTCAR for SeO2 gas, relaxed in r2SCAN+D3(BJ)
  FREE ENERGIE OF THE ION-ELECTRON SYSTEM (eV)
  ---------------------------------------------------
  free  energy   TOTEN  =       -27.31605773 eV
  energy  without entropy=      -27.31605773  energy(sigma->0) =      -27.31605773
 Edisp (eV)   -0.01006
  in kB      -0.03219    -0.03185    -0.04935    -0.00232    -0.01058    -0.00931
  external pressure =       -0.04 kB  Pullay stress =        0.00 kB
 VOLUME and BASIS-vectors are now :
 -----------------------------------------------------------------------------
  energy-cutoff  :      600.00
  volume of cell :     2122.99
      direct lattice vectors                 reciprocal lattice vectors
    12.695640000 -0.000000000 -0.000000000     0.078767199 -0.000000000 -0.000000000
     0.000000000 12.916250000  0.000000000     0.000000000  0.077421852 -0.000000000
     0.000000000  0.000000000 12.946640000     0.000000000 -0.000000000  0.077240118
  length of vectors
    12.695640000 12.916250000 12.946640000     0.078767199  0.077421852  0.077240118

VASP's OUTCAR for SeO2 gas, relaxed in r2SCAN+D4
  FREE ENERGIE OF THE ION-ELECTRON SYSTEM (eV)
  ---------------------------------------------------
  free  energy   TOTEN  =       -27.31687204 eV
  energy  without entropy=      -27.31687204  energy(sigma->0) =      -27.31687204
  Edisp (eV):   -0.01088
  in kB      -0.03254    -0.03225    -0.04980    -0.00257    -0.01075    -0.00930
  external pressure =       -0.04 kB  Pullay stress =        0.00 kB
 VOLUME and BASIS-vectors are now :
 -----------------------------------------------------------------------------
  energy-cutoff  :      600.00
  volume of cell :     2122.99
      direct lattice vectors                 reciprocal lattice vectors
    12.695640000 -0.000000000 -0.000000000     0.078767199 -0.000000000 -0.000000000
     0.000000000 12.916250000  0.000000000     0.000000000  0.077421852 -0.000000000
     0.000000000  0.000000000 12.946640000     0.000000000 -0.000000000  0.077240118
  length of vectors
    12.695640000 12.916250000 12.946640000     0.078767199  0.077421852  0.077240118

VASP's OUTCAR for SeO2 gas, relaxed in r2SCAN+rVV10
  FREE ENERGIE OF THE ION-ELECTRON SYSTEM (eV)
  ---------------------------------------------------
  free  energy   TOTEN  =       -26.50322688 eV
  energy  without entropy=      -26.50322688  energy(sigma->0) =      -26.50322688
  in kB      -0.03382    -0.03554    -0.05032    -0.00518    -0.01323    -0.01164
  external pressure =       -0.04 kB  Pullay stress =        0.00 kB
 VOLUME and BASIS-vectors are now :
 -----------------------------------------------------------------------------
  energy-cutoff  :      600.00
  volume of cell :     2122.99
      direct lattice vectors                 reciprocal lattice vectors
    12.695640000  0.000000000  0.000000000     0.078767199 -0.000000000 -0.000000000
     0.000000000 12.916250000 -0.000000000    -0.000000000  0.077421852  0.000000000
     0.000000000 -0.000000000 12.946640000    -0.000000000  0.000000000  0.077240118
  length of vectors
    12.695640000 12.916250000 12.946640000     0.078767199  0.077421852  0.077240118

VASP's OUTCAR for Se8 gas, relaxed in r2SCAN+D3(BJ)
  FREE ENERGIE OF THE ION-ELECTRON SYSTEM (eV)
  ---------------------------------------------------
  free  energy   TOTEN  =      -114.18268475 eV
  energy  without entropy=     -114.18268475  energy(sigma->0) =     -114.18268475
 Edisp (eV)   -0.20910
  in kB      -0.01171    -0.01714    -0.00434    -0.00388    -0.00547     0.00320
  external pressure =       -0.01 kB  Pullay stress =        0.00 kB
 VOLUME and BASIS-vectors are now :
 -----------------------------------------------------------------------------
  energy-cutoff  :      600.00
  volume of cell :     3798.76
      direct lattice vectors                 reciprocal lattice vectors
    14.193250000  0.000000000  0.000000000     0.070456027 -0.000000000 -0.000000000
     0.000000000 16.204060000 -0.000000000    -0.000000000  0.061712929  0.000000000
     0.000000000 -0.000000000 16.517210000    -0.000000000  0.000000000  0.060542913
  length of vectors
    14.193250000 16.204060000 16.517210000     0.070456027  0.061712929  0.060542913

VASP's OUTCAR for Se8 gas, relaxed in r2SCAN+D4
  FREE ENERGIE OF THE ION-ELECTRON SYSTEM (eV)
  ---------------------------------------------------
  free  energy   TOTEN  =      -114.15676510 eV
  energy  without entropy=     -114.15676510  energy(sigma->0) =     -114.15676510
  Edisp (eV):   -0.18314
  in kB      -0.01087    -0.01775    -0.00486    -0.00391    -0.00549     0.00292
  external pressure =       -0.01 kB  Pullay stress =        0.00 kB
 VOLUME and BASIS-vectors are now :
 -----------------------------------------------------------------------------
  energy-cutoff  :      600.00
  volume of cell :     3798.76
      direct lattice vectors                 reciprocal lattice vectors
    14.193250000  0.000000000  0.000000000     0.070456027 -0.000000000 -0.000000000
     0.000000000 16.204060000 -0.000000000    -0.000000000  0.061712929  0.000000000
     0.000000000 -0.000000000 16.517210000    -0.000000000  0.000000000  0.060542913
  length of vectors
    14.193250000 16.204060000 16.517210000     0.070456027  0.061712929  0.060542913

VASP's OUTCAR for Se8 gas, relaxed in r2SCAN+rVV10
  FREE ENERGIE OF THE ION-ELECTRON SYSTEM (eV)
  ---------------------------------------------------
  free  energy   TOTEN  =      -111.83416248 eV
  energy  without entropy=     -111.83416248  energy(sigma->0) =     -111.83416248
  in kB      -0.00195    -0.02403    -0.02595    -0.00191     0.00158    -0.01026
  external pressure =       -0.02 kB  Pullay stress =        0.00 kB
 VOLUME and BASIS-vectors are now :
 -----------------------------------------------------------------------------
  energy-cutoff  :      600.00
  volume of cell :     3798.76
      direct lattice vectors                 reciprocal lattice vectors
    14.193250000  0.000000000  0.000000000     0.070456027 -0.000000000 -0.000000000
     0.000000000 16.204060000 -0.000000000    -0.000000000  0.061712929  0.000000000
     0.000000000 -0.000000000 16.517210000    -0.000000000  0.000000000  0.060542913
  length of vectors
    14.193250000 16.204060000 16.517210000     0.070456027  0.061712929  0.060542913
